# Phonons of TiO2 in DFT: Sr5Ti9Hg3PbO27

Calculated with VASP (r²SCAN+rVV10) and phonopy.

## The displacements

| Run | Atom | Displacement (Å) | Energy above the undisplaced cell (meV) | Restoring force over displacement (eV/Å²) | Electronic steps |
| --- | --- | --- | --- | --- | --- |
| 1 | O 1 | −0.0171 −0.0104 0.0000 | 2.94 | 17.434 | 12 |
| 2 | O 1 | −0.0171 0.0104 0.0000 | 1.37 | 9.103 | 12 |
| 3 | O 1 | 0.0000 0.0098 −0.0174 | 2.05 | 12.525 | 12 |
| 4 | Ti 65 | −0.0171 −0.0104 0.0000 | 3.64 | 18.955 | 12 |
| 5 | Ti 65 | 0.0000 0.0098 −0.0174 | 3.72 | 20.229 | 12 |
| 6 | O 1 | 0.0171 0.0104 0.0000 | 3.63 | 17.930 | 12 |
| 7 | O 1 | 0.0171 −0.0104 0.0000 | 1.74 | 8.995 | 12 |
| 8 | O 1 | 0.0000 −0.0098 0.0174 | 2.39 | 12.254 | 12 |
| 9 | Ti 65 | 0.0171 0.0104 0.0000 | 3.63 | 19.963 | 12 |
| 10 | Ti 65 | 0.0000 −0.0098 0.0174 | 3.83 | 20.073 | 12 |

## The run that the report quotes

```
DAV:   6    -0.117149886460E+04   -0.26147E-02   -0.27987E-02  1696   0.641E-01    0.144E-01
DAV:   7    -0.117149907276E+04   -0.20817E-03   -0.38148E-03  1808   0.287E-01    0.145E-01
DAV:   8    -0.117149885069E+04    0.22207E-03   -0.75424E-04  1576   0.119E-01    0.868E-02
DAV:   9    -0.117149877162E+04    0.79077E-04   -0.35472E-04  1632   0.588E-02    0.390E-02
DAV:  10    -0.117149873935E+04    0.32262E-04   -0.13464E-04  1440   0.419E-02    0.679E-03
DAV:  11    -0.117149873985E+04   -0.49821E-06   -0.46213E-05  1312   0.241E-02    0.545E-03
DAV:  12    -0.117149874084E+04   -0.98758E-06   -0.66859E-06   808   0.171E-02
   1 F= -.11714987E+04 E0= -.11714987E+04  d E =-.158852E-23
```

```
  FREE ENERGIE OF THE ION-ELECTRON SYSTEM (eV)
  ---------------------------------------------------
  free  energy   TOTEN  =     -1171.49874084 eV

  energy  without entropy=    -1171.49874084  energy(sigma->0) =    -1171.49874084
 POSITION                                       TOTAL-FORCE (eV/Angst)
 -----------------------------------------------------------------------------------
    -12.56422      0.64599     -4.49076         0.004542      0.003177      0.000963
     -8.02964      6.14315     -4.49076        -0.012739     -0.008860     -0.005813
     -3.49507      0.64599     -4.49076        -0.017681     -0.007549     -0.013277
     -8.02964      0.64599     -4.49076        -0.011496      0.002721      0.002342
     -3.49507      6.14315     -9.37604        -0.016341     -0.007107     -0.016958
     -8.02964      6.14315     -9.37604        -0.020031      0.044400     -0.059054
    -12.56422      6.14315     -9.37604        -0.024750     -0.004812     -0.018519
     -8.02964      0.64599     -9.37604        -0.015088     -0.007837     -0.014619
    -10.29693      2.10259     -0.39451        -0.008299      0.013438     -0.013361
    -14.83150      2.10259     -0.39451        -0.012204      0.004075      0.010893
    -10.29693     -3.39457     -0.39451        -0.010003     -0.006932      0.012015
     -5.76236      2.10259     -0.39451        -0.008054      0.014338     -0.012146
    -10.29693      2.10259     -5.27978        -0.017389      0.000596      0.032057
    -14.83150      2.10259     -5.27978        -0.013704      0.005882      0.017276
    -10.29693      7.59976     -5.27978        -0.018848      0.008875      0.018192
     -5.76236      2.10259     -5.27978        -0.028742      0.003192      0.035801
    -12.37593      2.10259     -2.04813         0.028745      0.005988     -0.029743
     -7.84136     -3.39457     -2.04813         0.016980      0.005562     -0.016702
     -3.30679      2.10259     -2.04813         0.009661     -0.004233     -0.019054
     -7.84136      2.10259     -2.04813         0.067543      0.088618     -0.068568
    -12.37593      2.10259     -6.93340         0.014945      0.005247     -0.007479
     -7.84136      7.59976     -6.93340         0.011237      0.012711      0.005308
     -3.30679      2.10259     -6.93340         0.009519      0.006528     -0.005789
     -7.84136      2.10259     -6.93340         0.011546      0.002179     -0.005577
    -10.10864      0.64599     -2.83715         0.007171     -0.018459     -0.024295
    -14.64322      0.64599     -2.83715         0.015598     -0.007640      0.011957
    -10.10864      6.14315     -2.83715         0.017260     -0.011705      0.011468
     -5.57407      0.64599     -2.83715        -0.005420      0.005993      0.002809
    -10.10864      0.64599     -7.72242         0.020507     -0.008550      0.020232
     -5.57407      6.14315     -7.72242         0.036313     -0.016443      0.028426
    -10.10864      6.14315     -7.72242         0.006499      0.002742      0.026482
    -14.64322      6.14315     -7.72242         0.016370     -0.005293      0.017118
     -3.49507     -0.64599     -2.04813        -0.015974      0.003827     -0.017724
     -8.02964     -0.64599     -2.04813        -0.033262      0.035580     -0.038195
    -12.56422     -0.64599     -2.04813        -0.027567      0.017843     -0.027448
     -8.02964      4.85118     -2.04813        -0.012719     -0.008244     -0.015854
    -12.56422      4.85118     -6.93340        -0.015911      0.007386     -0.008024
     -8.02964     -0.64599     -6.93340        -0.017206      0.011197     -0.008994
     -3.49507      4.85118     -6.93340        -0.012075      0.005610     -0.008410
     -8.02964      4.85118     -6.93340        -0.002504     -0.001761      0.010694
    -10.29693      3.39457     -2.83715        -0.008315     -0.027379      0.011513
    -14.83150      3.39457     -2.83715        -0.011373     -0.004886      0.009292
    -10.29693     -2.10259     -2.83715        -0.004290      0.002732     -0.004278
     -5.76236      3.39457     -2.83715        -0.030009     -0.018420      0.017051
    -10.29693      3.39457     -7.72242        -0.033865     -0.020762      0.032969
    -14.83150      3.39457     -7.72242        -0.009806      0.008954      0.019965
    -10.29693      8.89173     -7.72242        -0.016361     -0.001958      0.017019
     -5.76236      3.39457     -7.72242        -0.015687     -0.008824      0.017625
    -12.37593      3.39457     -4.49076         0.019787     -0.018115     -0.004225
     -7.84136     -2.10259     -4.49076         0.004268      0.002656     -0.005308
     -3.30679      3.39457     -4.49076         0.011859     -0.002804     -0.012470
     -7.84136      3.39457     -4.49076         0.010227     -0.015321      0.004061
    -12.37593      3.39457     -9.37604         0.004794     -0.007322     -0.005266
     -7.84136      8.89173     -9.37604         0.016157      0.006819     -0.030961
     -3.30679      3.39457     -9.37604         0.017067     -0.004037     -0.019335
     -7.84136      3.39457     -9.37604         0.032963     -0.025569     -0.021084
    -10.10864      4.85118     -0.39451         0.013656      0.005343      0.009866
     -5.57407     -0.64599     -0.39451         0.019356      0.002468      0.008664
    -10.10864     -0.64599     -0.39451        -0.012263     -0.018358     -0.011822
    -14.64322     -0.64599     -0.39451        -0.000040     -0.000001      0.000191
    -10.10864      4.85118     -5.27978         0.016030      0.001057      0.023846
    -14.64322      4.85118     -5.27978         0.016761      0.008049      0.018811
    -10.10864     -0.64599     -5.27978         0.019273      0.014508      0.023671
     -5.57407      4.85118     -5.27978         0.016767      0.004469      0.018951
     -9.06914      0.97483     -1.23875        -0.033026     -0.173031      0.361991
    -13.60372      0.96502     -1.22132        -0.001334      0.001043      0.012266
     -9.06914     -4.53214     -1.22132        -0.009079      0.020130      0.012127
     -4.53457      0.96502     -1.22132         0.004176      0.014745      0.019878
     -9.06914      0.96502     -6.10659        -0.001643      0.006495     -0.025700
    -13.60372      0.96502     -6.10659        -0.014591      0.009248     -0.022976
     -9.06914      6.46219     -6.10659         0.003632      0.009819     -0.023772
     -4.53457      0.96502     -6.10659         0.008806      0.001988     -0.010438
    -11.33643      1.78356     -3.66395        -0.078142      0.037470     -0.049999
    -15.87100      1.78356     -3.66395        -0.001993     -0.009573     -0.002247
     -2.26729      1.78356     -3.66395        -0.000164     -0.005178      0.000335
     -6.80186      1.78356     -3.66395         0.068740     -0.015398     -0.079879
    -11.33643      1.78356     -8.54923         0.000560      0.005457     -0.005591
     -6.80186      7.28072     -8.54923        -0.082196     -0.078269     -0.043922
    -11.33643      7.28072     -8.54923         0.027300     -0.025284     -0.015119
     -6.80186      1.78356     -8.54923        -0.005831      0.000956     -0.008221
     -9.06914      4.53214     -3.66395         0.001941      0.019191     -0.019491
    -13.60372      4.53214     -3.66395        -0.000121     -0.010182     -0.002909
     -9.06914     -0.96502     -3.66395         0.022407     -0.074818     -0.016942
     -4.53457      4.53214     -3.66395         0.006570     -0.006222      0.002113
     -9.06914      4.53214     -8.54923         0.003650      0.067775     -0.096614
    -13.60372      4.53214     -8.54923         0.009372     -0.017169      0.001088
     -9.06914     10.02931     -8.54923         0.001875     -0.013407     -0.001635
     -4.53457      4.53214     -8.54923        -0.007662     -0.000259     -0.001129
    -11.33643      3.71360     -1.22132        -0.004780      0.011714      0.030066
     -6.80186     -1.78356     -1.22132        -0.009613      0.013539      0.028747
    -11.33643     -1.78356     -1.22132         0.053796      0.048731      0.049808
     -6.80186      3.71360     -1.22132         0.042475      0.050190      0.049633
    -11.33643      3.71360     -6.10659         0.005056      0.013326     -0.023638
    -15.87100      3.71360     -6.10659         0.002531     -0.002439     -0.014526
     -2.26729      3.71360     -6.10659        -0.001777     -0.000015     -0.008542
     -6.80186      3.71360     -6.10659        -0.004323      0.023846     -0.021941
 -----------------------------------------------------------------------------------
    total drift:                               -0.000517     -0.000722      0.000323
```

## Frequencies at the wave vectors that the supercell holds, in THz

(0.250, −0.250, 0.500): 3.32 3.83 4.18 5.13 5.97 6.31 6.99 7.56 7.94 8.13 8.25 8.95 9.31 10.01 10.02 10.14 10.45 11.03 11.71 11.80 12.30 12.57 13.18 13.65 13.78 14.17 14.73 14.83 15.76 15.82 16.48 17.21 21.07 21.70 24.03 24.20

(0.500, 0.500, 0.000): 3.77 3.77 3.77 3.77 6.61 6.61 6.61 6.61 8.84 8.84 8.84 8.84 9.26 9.26 9.26 9.26 11.28 11.28 11.28 11.28 12.90 12.90 12.90 12.90 14.82 14.82 14.82 14.82 15.30 15.30 15.30 15.30 23.07 23.07 23.07 23.07

(0.000, 0.500, 0.000): 4.12 4.12 4.19 4.19 5.90 5.90 7.17 7.17 7.27 7.27 7.76 7.76 10.32 10.32 10.60 10.60 11.11 11.11 11.76 11.76 13.00 13.00 13.34 13.34 13.86 13.86 14.31 14.31 15.71 15.71 16.61 16.61 22.95 22.95 23.69 23.69

(0.500, 0.000, 0.000): 4.22 4.22 4.64 4.64 7.02 7.02 7.22 7.22 8.22 8.22 8.80 8.80 9.05 9.05 9.45 9.45 10.37 10.37 12.08 12.08 12.75 12.75 13.47 13.47 14.75 14.75 14.88 14.88 15.95 15.95 15.97 15.97 21.51 21.51 25.24 25.24

Further known sources of error: the phonons' missing dipole–dipole term.
